# A swap for S19: Os5Pd3

Its self-consistent runs, the preliminary ones and those for corrections included. Energies and band edges depend on the cutoff and k-points, and different programs and functionals share no zero
| Program | Functional | Cutoff (eV) | Cell | Å³/atom | k-points | Energy (eV) | Pressure (GPa) | Largest force (eV/Å) |
| --- | --- | --- | --- | --- | --- | --- | --- | --- |
| Our DFT code | r2scan+rvv10 | 500 | Os5Pd3 | 14.242 | 24 | −77926.07083 | −0.943 | 0.0304 |
| Our DFT code | r2scan+rvv10 | 500 | Os5Pd3 | 14.198 | 48 | −77926.06468 | 0.004 | 0.0018 |
| Our DFT code | r2scan+rvv10 | 500 | Os5Pd3 | 14.198 | 74 | −77926.06118 | 0.049 | 0.0332 |
| Our DFT code | r2scan+rvv10 | 500 | Os60Pd36 | 14.198 | 8 | −935111.51040 | −0.053 | 0.0062 |
| Our DFT code | r2scan+rvv10 (spin) | 500 | Os60Pd36 | 14.198 | 8 | −935111.51040 | −0.053 | 0.0062 |
| Our DFT code | r2scan+rvv10 | 500 | Pd36Os60 | 14.198 | 8 | −935111.34248 | 0.025 | 0.0015 |
| Our DFT code | r2scan+rvv10 (spin) | 500 | Pd36Os60 | 14.198 | 8 | −935111.34248 | 0.025 | 0.0016 |
| Our DFT code | r2scan+rvv10 | 500 | Pd36Os60 | 14.198 | 8 | −935111.32522 | 0.026 | 0.0181 |
| Our DFT code | r2scan+rvv10 (spin) | 500 | Pd36Os60 | 14.198 | 8 | −935111.32522 | 0.026 | 0.0182 |
| Our DFT code | r2scan+rvv10 | 500 | Os5Pd3 | 14.198 | 147 | −77926.06259 | 0.068 | 0.0171 |
| Our DFT code | r2scan+rvv10 | 500 | Os5Pd3 | 14.198 | 48 | −77926.06468 |  |  |
| Our DFT code | r2scan+rvv10 | 500 | Os5Pd3 | 14.198 | 32 | −77926.05678 | 0.063 | 0.0435 |
| Our DFT code | r2scan+rvv10 | 500 | Os60Pd36 | 14.198 | 47 | −935111.52754 | −0.048 | 0.0429 |
| Our DFT code | r2scan+rvv10 | 500 | Os60Pd36 | 14.198 | 10 | −935112.68374 | 0.060 | 0.0059 |
